# A search for the full decomposition for S6: CoSn4S2N2O12

Its self-consistent runs, the preliminary ones and those for corrections included. Energies and band edges depend on the cutoff and k-points, and different programs and functionals share no zero
| Program | Functional | Cutoff (eV) | Cell | Å³/atom | k-points | Energy (eV) | Pressure (GPa) | Largest force (eV/Å) |
| --- | --- | --- | --- | --- | --- | --- | --- | --- |
| VASP | r2scan+rvv10 (spin) | 500 | N4 | 22.291 | 15 | −36.05273 |  | 0.8849 |
| VASP | r2scan+rvv10 | 600 | N4 | 20.298 | 9 | −36.10098 | 0.019 | 0.0264 |
| VASP | r2scan+rvv10 | 600 | N4 | 20.013 | 9 | −36.10137 | 0.050 | 0.0315 |
| VASP | r2scan+rvv10 | 600 | N4 | 20.013 | 39 | −36.10162 | −0.013 | 0.0309 |
| VASP | r2scan+rvv10 (spin) | 500 | Co4S8 | 14.048 | 6 | −124.21548 |  | 0.1117 |
| VASP | r2scan+rvv10 (spin) | 600 | Co4S8 | 13.936 | 8 | −124.44558 | −0.133 | 0.0024 |
| VASP | r2scan+rvv10 | 500 | Co4S8 | 13.936 | 15 | −122.86960 |  | 0.4805 |
| VASP | r2scan+rvv10 (spin) | 500 | Co4S8 | 13.936 | 15 | −124.26033 |  | 0.0087 |
| VASP | r2scan+rvv10 (spin) | 500 | Co4S8 | 13.936 | 35 | −123.89811 |  | 0.2230 |
| VASP | r2scan+rvv10 (spin) | 500 | Co8S16 | 13.936 | 14 | −247.52652 |  | 0.1661 |
| VASP | r2scan+rvv10 (spin) | 500 | Co4S8 | 15.904 | 15 | −123.17196 |  | 0.5692 |
| VASP | r2scan+rvv10 (spin) | 500 | Co4S8 | 15.904 | 35 | −122.94404 |  | 0.7865 |
| VASP | r2scan+rvv10 (spin) | 500 | Co8S16 | 15.904 | 14 | −245.49771 |  | 0.5602 |
| VASP | r2scan+rvv10 (spin) | 600 | Co4S8 | 13.936 | 22 | −124.42160 | −0.118 | 0.0097 |
| VASP | r2scan+rvv10 (spin) | 500 | Sn2O4 | 12.091 | 15 | −83.33456 |  | 0.0493 |
| VASP | r2scan+rvv10 | 600 | Sn2O4 | 12.022 | 12 | −83.33614 | −0.017 | 0.0026 |
| VASP | r2scan+rvv10 | 600 | Sn2O4 | 12.022 | 42 | −83.34061 | 0.068 | 0.0047 |
| VASP | r2scan+rvv10 (spin) | 500 | Co4S6O24 | 12.413 | 4 | −284.83486 |  | 0.7709 |
| VASP | r2scan+rvv10 (spin) | 600 | Co4S6O24 | 12.573 | 4 | −286.02708 | 0.018 | 0.0254 |
| VASP | r2scan+rvv10 (spin) | 600 | Co4S6O24 | 12.573 | 13 | −286.02690 | −0.108 | 0.0249 |
| VASP | r2scan+rvv10 | 500 | Co4S6O24 | 12.573 | 6 | −282.85403 |  | 1.0665 |
| VASP | r2scan+rvv10 (spin) | 500 | Co4S6O24 | 12.573 | 6 | −285.72194 |  | 0.0280 |
| VASP | r2scan+rvv10 (spin) | 500 | Co4S6O24 | 12.573 | 6 | −285.71690 |  | 0.0671 |
| VASP | r2scan+rvv10 (spin) | 500 | Co4S6O24 | 12.573 | 6 | −285.86863 |  | 0.0945 |
| VASP | r2scan+rvv10 (spin) | 500 | Co4S6O24 | 12.573 | 6 | −285.86251 |  | 0.0787 |
| VASP | r2scan+rvv10 | 600 | Co4S6O24 | 11.500 | 4 | −284.59204 | −0.064 | 0.0124 |
| VASP | r2scan+rvv10 (spin) | 600 | Co4S6O24 | 12.573 | 13 | −286.17321 | −0.264 | 0.0906 |
| VASP | r2scan+rvv10 | 600 | Co4S6O24 | 11.500 | 13 | −284.59343 | −0.111 | 0.0126 |
| VASP | r2scan+rvv10 (spin) | 500 | Sn4S6O24 | 15.006 | 4 | −332.94547 |  | 0.1869 |
| VASP | r2scan+rvv10 | 600 | Sn4S6O24 | 13.463 | 4 | −333.37970 | −0.091 | 0.0116 |
| VASP | r2scan+rvv10 | 600 | Sn4S6O24 | 13.383 | 4 | −333.38032 | 0.046 | 0.0088 |
| VASP | r2scan+rvv10 | 600 | Sn4S6O24 | 13.383 | 14 | −333.38139 | −0.006 | 0.0095 |
| VASP | r2scan+rvv10 (spin) | 500 | Sn6N8 | 13.177 | 4 | −217.73995 |  | 0.0009 |
| VASP | r2scan+rvv10 | 600 | Sn6N8 | 13.103 | 4 | −217.76719 | 0.037 | 0.0017 |
| VASP | r2scan+rvv10 | 600 | Sn6N8 | 13.103 | 10 | −217.82064 | 0.167 | 0.0064 |
| VASP | r2scan+rvv10 (spin) | 500 | Sn4S4 | 25.515 | 10 | −132.72158 |  | 0.0252 |
| VASP | r2scan+rvv10 | 600 | Sn4S4 | 24.638 | 8 | −132.74426 | 0.029 | 0.0032 |
| VASP | r2scan+rvv10 | 600 | Sn4S4 | 24.638 | 27 | −132.76723 | 0.047 | 0.0609 |
| VASP | r2scan+rvv10 (spin) | 500 | Co4Sn4S4 | 16.522 | 10 | −188.79743 |  | 0.1093 |
| VASP | r2scan+rvv10 | 600 | Co4Sn4S4 | 16.341 | 10 | −188.98315 | 0.039 | 0.0225 |
| VASP | r2scan+rvv10 | 600 | Co4Sn4S4 | 16.341 | 46 | −188.99958 | 0.044 | 0.0330 |
| VASP | r2scan+rvv10 (spin) | 500 | Co4Sn4S4 | 18.648 | 39 | −187.63638 |  | 0.4372 |
| VASP | r2scan+rvv10 (spin) | 500 | Co4Sn4S4 | 18.648 | 39 | −187.68368 |  | 0.3301 |
| VASP | r2scan+rvv10 | 500 | Co4Sn4S4 | 16.341 | 20 | −188.82957 |  | 0.0281 |
| VASP | r2scan+rvv10 (spin) | 500 | Co4Sn4S4 | 18.648 | 39 | −187.65628 |  | 0.3280 |
| VASP | r2scan+rvv10 (spin) | 600 | Co4Sn4S4 | 16.335 | 10 | −188.98268 | 0.134 | 0.0324 |
| VASP | r2scan+rvv10 (spin) | 600 | Co4Sn4S4 | 16.358 | 10 | −188.98304 | 0.083 | 0.0360 |
| VASP | r2scan+rvv10 | 600 | Co4Sn4S4 | 16.341 | 39 | −188.99981 | 0.063 | 0.0335 |
